# A pull to the peak of the stress for S34: FrMnCl3

Its self-consistent runs, the preliminary ones and those for corrections included. Energies and band edges depend on the cutoff and k-points, and different programs and functionals share no zero. A gap that is reported also takes in k-points off these meshes
| Program | Functional | Cutoff (eV) | Cell | Å³/atom | k-points | Energy (eV) | Band edges on its mesh (eV) | Pressure (GPa) | Largest force (eV/Å) |
| --- | --- | --- | --- | --- | --- | --- | --- | --- | --- |
| Our DFT code | r2scan+rvv10 (spin) | 500 | Fr4Mn4Cl12 | 27.673 | 14 | −87529.05372 | 4.9470 8.6618 | −0.281 | 0.0622 |
| Our DFT code | r2scan+rvv10 (spin) | 500 | Fr4Mn4Cl12 | 27.421 | 14 | −87529.06036 | 5.0638 8.7646 | −0.001 | 0.0001 |
| Our DFT code | r2scan+rvv10 (spin) | 500 | Fr4Mn4Cl12 | 27.421 | 24 | −87529.06041 | 5.0638 8.7633 | −0.001 | 0.0000 |
| Our DFT code | r2scan+rvv10 (spin) | 500 | Fr4Mn4Cl12 | 27.540 | 12 | −87529.05107 | 5.0028 8.7190 | −0.157 | 0.0002 |
| Our DFT code | r2scan+rvv10 (spin) | 500 | Fr4Mn4Cl12 | 27.856 | 12 | −87529.04286 | 4.8677 8.5932 | −0.459 | 0.0004 |
| Our DFT code | r2scan+rvv10 (spin) | 500 | Fr4Mn4Cl12 | 27.771 | 12 | −87529.04430 | 4.9090 8.6267 | −0.379 | 0.0007 |
| Our DFT code | r2scan+rvv10 (spin) | 500 | Fr4Mn4Cl12 | 27.539 | 12 | −87529.04607 | 5.0050 8.7190 | −0.152 | 0.0002 |
| Our DFT code | r2scan+rvv10 (spin) | 500 | Fr4Mn4Cl12 | 27.564 | 12 | −87529.05111 | 4.9918 8.7093 | −0.181 | 0.0005 |
| Our DFT code | r2scan+rvv10 (spin) | 500 | Fr4Mn4Cl12 | 27.981 | 12 | −87528.91811 | 4.7819 8.5333 | −0.645 | 0.0001 |
| Our DFT code | r2scan+rvv10 (spin) | 500 | Fr4Mn4Cl12 | 28.025 | 12 | −87528.91825 | 4.7624 8.5163 | −0.686 | 0.0010 |
| Our DFT code | r2scan+rvv10 (spin) | 500 | Fr4Mn4Cl12 | 28.610 | 12 | −87528.51950 | 4.4727 8.2342 | −1.203 | 0.0007 |
| Our DFT code | r2scan+rvv10 (spin) | 500 | Fr4Mn4Cl12 | 28.709 | 12 | −87528.52023 | 4.4302 8.1970 | −1.289 | 0.0001 |
| Our DFT code | r2scan+rvv10 (spin) | 500 | Fr4Mn4Cl12 | 29.367 | 12 | −87527.90398 | 4.1198 7.8479 | −1.741 | 0.0041 |
| Our DFT code | r2scan+rvv10 (spin) | 500 | Fr4Mn4Cl12 | 29.453 | 12 | −87527.90450 | 4.0848 7.8167 | −1.809 | 0.0043 |
| Our DFT code | r2scan+rvv10 (spin) | 500 | Fr4Mn4Cl12 | 30.177 | 12 | −87527.10400 | 3.7669 7.4151 | −2.201 | 0.0005 |
| Our DFT code | r2scan+rvv10 (spin) | 500 | Fr4Mn4Cl12 | 30.256 | 12 | −87527.10442 | 3.7365 7.3876 | −2.257 | 0.0022 |
| Our DFT code | r2scan+rvv10 (spin) | 500 | Fr4Mn4Cl12 | 31.042 | 12 | −87526.14869 | 3.4233 6.9515 | −2.594 | 0.0002 |
| Our DFT code | r2scan+rvv10 (spin) | 500 | Fr4Mn4Cl12 | 31.813 | 12 | −87525.06125 | 3.1548 6.5191 | −2.841 | 0.0071 |
| Our DFT code | r2scan+rvv10 (spin) | 500 | Fr4Mn4Cl12 | 32.003 | 12 | −87525.06358 | 3.0871 6.4604 | −2.952 | 0.0041 |
| Our DFT code | r2scan+rvv10 (spin) | 500 | Fr4Mn4Cl12 | 32.959 | 12 | −87523.87101 | 2.8152 5.9851 | −3.215 | 0.0005 |
| Our DFT code | r2scan+rvv10 (spin) | 500 | Fr4Mn4Cl12 | 33.911 | 12 | −87522.59196 | 2.6421 5.5286 | −3.402 | 0.0034 |
| Our DFT code | r2scan+rvv10 (spin) | 500 | Fr4Mn4Cl12 | 34.858 | 12 | −87526.27183 | 2.7589 6.2241 | 0.000 | 0.0041 |
| Our DFT code | r2scan+rvv10 (spin) | 500 | Fr4Mn4Cl12 | 35.171 | 12 | −87526.31300 | 2.6599 6.1550 | −0.059 | 0.0087 |
| Our DFT code | r2scan+rvv10 (spin) | 500 | Fr4Mn4Cl12 | 35.712 | 12 | −87526.34713 | 2.4716 6.0413 | −0.133 | 0.0023 |
| Our DFT code | r2scan+rvv10 (spin) | 500 | Fr4Mn4Cl12 | 35.872 | 12 | −87526.35035 | 2.4094 6.0078 | −0.145 | 0.0050 |
| Our DFT code | r2scan+rvv10 (spin) | 500 | Fr4Mn4Cl12 | 35.964 | 12 | −87526.35130 | 2.3880 5.9897 | −0.145 | 0.0037 |
| Our DFT code | r2scan+rvv10 (spin) | 500 | Fr4Mn4Cl12 | 35.982 | 12 | −87526.35196 | 2.3813 5.9857 | −0.142 | 0.0023 |
| Our DFT code | r2scan+rvv10 (spin) | 500 | Fr4Mn4Cl12 | 36.020 | 12 | −87526.35227 | 2.3722 5.9780 | −0.138 | 0.0027 |
| Our DFT code | r2scan+rvv10 (spin) | 500 | Fr4Mn4Cl12 | 36.015 | 12 | −87526.35228 | 2.3733 5.9793 | −0.139 | 0.0070 |
| Our DFT code | r2scan+rvv10 (spin) | 500 | Fr4Mn4Cl12 | 36.025 | 12 | −87526.35229 | 2.3695 5.9764 | −0.146 | 0.0026 |
| Our DFT code | r2scan+rvv10 (spin) | 500 | Fr4Mn4Cl12 | 36.021 | 12 | −87526.35229 | 2.3712 5.9777 | −0.143 | 0.0037 |
| Our DFT code | r2scan+rvv10 (spin) | 500 | Fr4Mn4Cl12 | 33.436 | 12 | −87523.24109 | 2.7139 5.7541 | −3.318 | 0.0055 |
| Our DFT code | r2scan+rvv10 (spin) | 500 | Fr4Mn4Cl12 | 34.385 | 12 | −87521.92602 | 2.5952 5.3092 | −3.461 | 0.0080 |
| Our DFT code | r2scan+rvv10 (spin) | 500 | Fr4Mn4Cl12 | 34.621 | 12 | −87521.58744 | 2.5787 5.2013 | −3.490 | 0.0081 |
